# Local structure and the atoms' vibrations: NaZn2AsSe, polymorph F2-2

The nominal charges in NaZn2AsSe are Na +1, Zn +2, As -3 and Se -2.

Local structure and the atoms' vibrations of polymorph F2-2: near contacts, from the learned potential's harmonic phonons
| Pair | Contacts in the primitive cell | Mean length (Å) | Static variance (Å²) | Thermal σ² at 20 K (Å²) | At 300 K | Range of lengths (Å) | Range of σ² at 300 K |
| --- | --- | --- | --- | --- | --- | --- | --- |
| Na–Zn from 3.29 Å | 18 | 3.331 | 0.0007 | 0.0077 | 0.0306 | 3.291 to 3.378 | 0.0265 to 0.0323 |
| Na–Zn from 3.67 Å | 18 | 3.705 | 0.0003 | 0.0074 | 0.0270 | 3.675 to 3.723 | 0.0262 to 0.0275 |
| Na–As | 18 | 3.097 | 0.0011 | 0.0067 | 0.0231 | 3.059 to 3.166 | 0.0214 to 0.0261 |
| Na–Se | 18 | 3.025 | 0.0001 | 0.0067 | 0.0223 | 3.015 to 3.040 | 0.0216 to 0.0231 |
| Zn–As | 24 | 2.418 | 0.0014 | 0.0021 | 0.0047 | 2.377 to 2.506 | 0.0039 to 0.0067 |
| Zn–Se from 2.55 Å | 18 | 2.560 | 0.0000 | 0.0031 | 0.0095 | 2.548 to 2.565 | 0.0085 to 0.0098 |
| Zn–Se from 3.03 Å | 5 | 3.072 | 0.0007 | 0.0076 | 0.0552 | 3.034 to 3.099 | 0.0489 to 0.0607 |

The atoms' vibrations in F2-2, where β is the reduced partition function ratio for a nominal isotope one unit heavier than the element's mean mass
| Element | Kinetic energy at 300 K (meV) | Mean force constant (N/m) | 1000 ln β per mass unit at 300 K | At 600 K |
| --- | --- | --- | --- | --- |
| Na | 40.29 | 28 | 2.44 | 0.61 |
| Zn | 40.55 | 94 | 1.04 | 0.26 |
| As | 41.49 | 164 | 1.38 | 0.35 |
| Se | 40.14 | 86 | 0.66 | 0.17 |

Limits and warnings
The motion is harmonic, so the peaks are symmetric. These values have no error bar of their own. In a shaken cell the potential's harmonic forces are 1.05 times r²SCAN+rVV10's, and σ² goes as the inverse square root of that ratio when cold and as its inverse when hot.
In F2-2 46% of the rms force at 600 K isn't harmonic, so its values at that temperature and above are rough.
No separate long-range electric term is added to the phonons, so the splitting of longitudinal from transverse optical modes is missing at Γ and rough near it.

Wall time and hardware
The phonons, the pair distributions and the neutron spectra together, in the learned potential, for F2-2 (30 atoms in the cell): 17 s on one H100 and 20 CPU cores, both shared with up to five other calculations.
